# A search under pressure: Sr6Eu3Mn2CoCl24

DFT here is VASP in r²SCAN+rVV10.

EuCl2 at 5 GPa, as DFT relaxed it:
Pnma; a 7.203, b 4.268, c 8.705, α 90.0, β 90.0, γ 90.0
Eu 4c 0.251 0.250 0.375
Cl 4c 0.030 0.250 0.670
Cl 4c 0.355 0.750 0.567
Eu has 9 Cl at 2.79–3.20 Å.

VASP's OSZICAR for EuCl2 at 5 GPa, and the stress from its OUTCAR, to which the script adds a correction for the finite basis (the Pulay stress):
       N       E                     dE             d eps       ncg     rms          rms(c)
DAV:   1     0.150424775238E+04    0.15042E+04   -0.57091E+04  6408   0.182E+03
DAV:   2     0.154029756878E+03   -0.13502E+04   -0.11924E+04  6472   0.433E+02
DAV:   3    -0.203914774489E+03   -0.35794E+03   -0.31677E+03  7010   0.220E+02
DAV:   4    -0.245911510343E+03   -0.41997E+02   -0.41145E+02  9424   0.877E+01
DAV:   5    -0.247649330740E+03   -0.17378E+01   -0.17245E+01 10640   0.209E+01
DAV:   6    -0.247757547726E+03   -0.10822E+00   -0.10794E+00 12368   0.347E+00    0.738E+01
DAV:   7    -0.233048835750E+03    0.14709E+02   -0.14081E+01  9056   0.203E+01    0.487E+01
DAV:   8    -0.234824653543E+03   -0.17758E+01   -0.48341E+00  9944   0.115E+01    0.400E+01
DAV:   9    -0.234836037788E+03   -0.11384E-01   -0.13591E+00 10896   0.381E+00    0.382E+01
DAV:  10    -0.234883406214E+03   -0.47368E-01   -0.30091E-01 11232   0.217E+00    0.300E+01
DAV:  11    -0.235064178416E+03   -0.18077E+00   -0.46584E-01  9024   0.344E+00    0.397E+01
DAV:  12    -0.235095390830E+03   -0.31212E-01   -0.26557E-01 10576   0.323E+00    0.784E+00
DAV:  13    -0.235085991964E+03    0.93989E-02   -0.89799E-02 10744   0.169E+00    0.360E+00
DAV:  14    -0.235084829942E+03    0.11620E-02   -0.27078E-02 10840   0.804E-01    0.345E-01
DAV:  15    -0.235085225472E+03   -0.39553E-03   -0.79805E-03 12016   0.308E-01    0.780E-01
DAV:  16    -0.235085552024E+03   -0.32655E-03   -0.28766E-03 11888   0.182E-01    0.235E-01
DAV:  17    -0.235085636030E+03   -0.84006E-04   -0.13298E-03 10800   0.124E-01    0.256E-01
DAV:  18    -0.235085718269E+03   -0.82239E-04   -0.61379E-04 11968   0.609E-02    0.118E-01
DAV:  19    -0.235085757369E+03   -0.39100E-04   -0.29963E-04 10232   0.492E-02    0.490E-02
DAV:  20    -0.235085771971E+03   -0.14602E-04   -0.13829E-04  7632   0.222E-02    0.144E-02
DAV:  21    -0.235085778190E+03   -0.62193E-05   -0.73860E-05  5512   0.174E-02    0.272E-02
DAV:  22    -0.235085781010E+03   -0.28192E-05   -0.35453E-05  4352   0.116E-02
   1 F= -.23508578E+03 E0= -.23508578E+03  d E =-.376471E-29  mag=    28.0000
  in kB      45.02690    44.97451    44.99389    -0.00000     0.00000     0.00000
  external pressure =       45.00 kB  Pullay stress =        0.00 kB

CoCl2 at 5 GPa, as DFT relaxed it:
P-3m1; a 3.441, b 3.441, c 5.310, α 90.0, β 90.0, γ 120.0
Co 1a 0.000 0.000 0.000
Cl 2d 0.667 0.333 0.750
Co has 6 Cl at 2.39 Å.

VASP's OSZICAR for CoCl2 at 5 GPa, and the stress from its OUTCAR, to which the script adds a correction for the finite basis (the Pulay stress):
       N       E                     dE             d eps       ncg     rms          rms(c)
DAV:   1     0.153821953860E+03    0.15382E+03   -0.18726E+04  7520   0.212E+03
DAV:   2    -0.322158550258E+02   -0.18604E+03   -0.17380E+03  8112   0.488E+02
DAV:   3    -0.405150422002E+02   -0.82992E+01   -0.82717E+01  7632   0.852E+01
DAV:   4    -0.406842827128E+02   -0.16924E+00   -0.16916E+00  6640   0.921E+00
DAV:   5    -0.406939221854E+02   -0.96395E-02   -0.96380E-02  7168   0.208E+00
DAV:   6    -0.406943108813E+02   -0.38870E-03   -0.38869E-03  7248   0.373E-01    0.172E+01
DAV:   7    -0.280092691171E+02    0.12685E+02   -0.20326E+01  7088   0.177E+02    0.502E+00
DAV:   8    -0.281720581850E+02   -0.16279E+00   -0.82264E-01  8112   0.130E+01    0.481E+00
DAV:   9    -0.283278739027E+02   -0.15582E+00   -0.67730E-01  7888   0.145E+01    0.394E+00
DAV:  10    -0.284352311570E+02   -0.10736E+00   -0.92136E-01  8256   0.255E+01    0.196E+00
DAV:  11    -0.284905938333E+02   -0.55363E-01   -0.82013E-02  6352   0.111E+01    0.122E+00
DAV:  12    -0.285086812551E+02   -0.18087E-01   -0.24899E-02  8304   0.434E+00    0.753E-01
DAV:  13    -0.285135337847E+02   -0.48525E-02   -0.16501E-02  6592   0.435E+00    0.176E-01
DAV:  14    -0.285138604453E+02   -0.32666E-03   -0.11821E-03  7552   0.116E+00    0.807E-02
DAV:  15    -0.285139022213E+02   -0.41776E-04   -0.86846E-04  6544   0.101E+00    0.536E-02
DAV:  16    -0.285139430057E+02   -0.40784E-04   -0.78466E-05  7312   0.373E-01    0.189E-02
DAV:  17    -0.285139411331E+02    0.18727E-05   -0.11623E-05  7536   0.115E-01    0.763E-03
DAV:  18    -0.285139431990E+02   -0.20659E-05   -0.49204E-06  7520   0.640E-02    0.491E-03
DAV:  19    -0.285139426999E+02    0.49907E-06   -0.37392E-07  4880   0.361E-02
   1 F= -.28513943E+02 E0= -.28513943E+02  d E =-.158920E-25  mag=     3.0000
  in kB      39.43551    39.43551    39.10389    -0.00000     0.00000     0.00000
  external pressure =       39.32 kB  Pullay stress =        0.00 kB

MnCl2 at 5 GPa, as DFT relaxed it:
P-3m1; a 3.564, b 3.564, c 5.394, α 90.0, β 90.0, γ 120.0
Mn 1b 0.000 0.000 0.500
Cl 2d 0.333 0.667 0.241
Mn has 6 Cl at 2.49 Å.

VASP's OSZICAR for MnCl2 at 5 GPa, and the stress from its OUTCAR, to which the script adds a correction for the finite basis (the Pulay stress):
       N       E                     dE             d eps       ncg     rms          rms(c)
DAV:   1     0.150992564689E+03    0.15099E+03   -0.18986E+04  6512   0.128E+03
DAV:   2    -0.353755437805E+02   -0.18637E+03   -0.17601E+03  6640   0.375E+02
DAV:   3    -0.425852477676E+02   -0.72097E+01   -0.71890E+01  7008   0.677E+01
DAV:   4    -0.426528387751E+02   -0.67591E-01   -0.67570E-01  5808   0.578E+00
DAV:   5    -0.426560491409E+02   -0.32104E-02   -0.32102E-02  6896   0.115E+00
DAV:   6    -0.426561242859E+02   -0.75145E-04   -0.75143E-04  6112   0.163E-01    0.120E+01
DAV:   7    -0.327944300901E+02    0.98617E+01   -0.61524E+00  6752   0.615E+01    0.437E+00
DAV:   8    -0.324610186431E+02    0.33341E+00   -0.63604E-01  7200   0.197E+01    0.312E+00
DAV:   9    -0.323940545478E+02    0.66964E-01   -0.42947E-01  7360   0.138E+01    0.197E+00
DAV:  10    -0.324009284580E+02   -0.68739E-02   -0.23933E-01  5408   0.159E+01    0.938E-01
DAV:  11    -0.324043814296E+02   -0.34530E-02   -0.15348E-02  7504   0.380E+00    0.429E-01
DAV:  12    -0.324031484285E+02    0.12330E-02   -0.35864E-03  6720   0.134E+00    0.197E-01
DAV:  13    -0.324029088084E+02    0.23962E-03   -0.21255E-03  7184   0.120E+00    0.104E-01
DAV:  14    -0.324030204611E+02   -0.11165E-03   -0.14897E-04  6432   0.242E-01    0.471E-02
DAV:  15    -0.324029159825E+02    0.10448E-03   -0.63616E-05  6864   0.295E-01    0.197E-02
DAV:  16    -0.324028820218E+02    0.33961E-04   -0.41177E-06  6624   0.242E-02    0.930E-03
DAV:  17    -0.324028633377E+02    0.18684E-04   -0.17058E-06  6320   0.243E-02    0.273E-03
DAV:  18    -0.324028634714E+02   -0.13367E-06   -0.24750E-07  3744   0.136E-02
   1 F= -.32402863E+02 E0= -.32402863E+02  d E =-.117735E-12  mag=     5.0000
  in kB      43.93339    43.93339    43.97618     0.00000    -0.00000     0.00000
  external pressure =       43.95 kB  Pullay stress =        0.00 kB

SrCl2 at 5 GPa, as DFT relaxed it:
Pnma; a 7.260, b 4.332, c 8.758, α 90.0, β 90.0, γ 90.0
Sr 4c 0.750 0.750 0.622
Cl 4c 0.971 0.750 0.329
Cl 4c 0.645 0.250 0.432
Sr has 9 Cl at 2.82–3.25 Å.

VASP's OSZICAR for SrCl2 at 5 GPa, and the stress from its OUTCAR, to which the script adds a correction for the finite basis (the Pulay stress):
       N       E                     dE             d eps       ncg     rms          rms(c)
DAV:   1    -0.158716554935E+03   -0.15872E+03   -0.25955E+00  1696   0.849E+00    0.215E+01
DAV:   2    -0.158709775027E+03    0.67799E-02   -0.71606E-02  2048   0.130E+00    0.119E+01
DAV:   3    -0.158706881740E+03    0.28933E-02   -0.59101E-02  1976   0.109E+00    0.970E-01
DAV:   4    -0.158706154784E+03    0.72696E-03   -0.80939E-03  1928   0.403E-01    0.105E+00
DAV:   5    -0.158706224525E+03   -0.69741E-04   -0.47101E-04  2104   0.943E-02    0.255E-01
DAV:   6    -0.158706221122E+03    0.34028E-05   -0.94019E-05  1984   0.493E-02    0.135E-01
DAV:   7    -0.158706222894E+03   -0.17718E-05   -0.83030E-06  1632   0.148E-02
   1 F= -.15870622E+03 E0= -.15870622E+03  d E =-.122707E-24
  in kB      49.71376    49.52665    49.74597    -0.00000     0.00000     0.00000
  external pressure =       49.66 kB  Pullay stress =        0.00 kB
